# More states and competing phases in DFT: Cd5Bi6PbO18F6

DFT here is VASP in r²SCAN+rVV10.

CdBi2O6, as DFT relaxed it:
P321; a 9.316, b 9.316, c 4.941, α 90.0, β 90.0, γ 120.0
Cd 3e 0.370 0.000 0.000
Bi 1a 0.000 0.000 0.000
Bi 2d 0.333 0.667 0.504
Bi 3f 0.301 0.301 0.500
O 6g 0.117 0.904 0.760
O 6g 0.407 0.526 0.732
O 6g 0.219 0.774 0.272
Cd has 6 O at 2.23–2.37 Å; Bi has 6 O at 2.09–2.14 Å.

The relaxation of CdBi2O6 on the coarser k-mesh, printed by the script:
step   energy/eV  volume/Å³  force/(eV/Å)  pressure/GPa  cycles
   1  -538.17232    375.804        0.1256        -1.114       9
   2  -538.23615    373.593        0.0642        -0.495      11
   3  -538.25375    371.403        0.0096         0.073      10

VASP's OSZICAR for CdBi2O6, on the final 5×3×3 k-mesh:
       N       E                     dE             d eps       ncg     rms          rms(c)
DAV:   1    -0.538375544234E+03   -0.53838E+03   -0.45982E+00  4656   0.184E+01    0.317E+00
DAV:   2    -0.538295856681E+03    0.79688E-01   -0.52033E-01  5856   0.623E+00    0.119E+00
DAV:   3    -0.538293825640E+03    0.20310E-02   -0.75544E-02  5864   0.176E+00    0.745E-01
DAV:   4    -0.538294372732E+03   -0.54709E-03   -0.76077E-03  5168   0.984E-01    0.480E-01
DAV:   5    -0.538294661218E+03   -0.28849E-03   -0.18163E-03  5328   0.334E-01    0.802E-02
DAV:   6    -0.538294677507E+03   -0.16290E-04   -0.16309E-04  5536   0.133E-01    0.368E-02
DAV:   7    -0.538294678622E+03   -0.11144E-05   -0.18496E-05  2672   0.347E-02
   1 F= -.53829468E+03 E0= -.53829468E+03  d E =-.537773E-07

PbF2, as DFT relaxed it:
Pnma; a 6.355, b 3.861, c 7.620, α 90.0, β 90.0, γ 90.0
Pb 4c 0.255 0.250 0.891
F 4c 0.468 0.250 0.158
F 4c 0.640 0.750 0.438
Pb has 7 F at 2.44–2.64 Å.

The relaxation of PbF2 on the coarser k-mesh, printed by the script:
step   energy/eV  volume/Å³  force/(eV/Å)  pressure/GPa  cycles
   1   -275.7618      193.2        0.0438        -1.561       8
   2  -275.79121    189.361        0.0422        -0.448      11
   3  -275.79951    186.984        0.0056         0.001      12

VASP's OSZICAR for PbF2, on the final 6×4×3 k-mesh:
       N       E                     dE             d eps       ncg     rms          rms(c)
DAV:   1    -0.275802861195E+03   -0.27580E+03   -0.25300E+00  4920   0.218E+01    0.126E+00
DAV:   2    -0.275800264172E+03    0.25970E-02   -0.18311E-01  6712   0.536E+00    0.459E-01
DAV:   3    -0.275799275654E+03    0.98852E-03   -0.77642E-03  5778   0.100E+00    0.217E-01
DAV:   4    -0.275799402923E+03   -0.12727E-03   -0.17515E-03  5672   0.479E-01    0.536E-02
DAV:   5    -0.275799431278E+03   -0.28355E-04   -0.25482E-04  6172   0.213E-01    0.195E-02
DAV:   6    -0.275799429128E+03    0.21508E-05   -0.16286E-05  3512   0.544E-02
   1 F= -.27579943E+03 E0= -.27579943E+03  d E =-.471793E-54

CdBi2O4, as DFT relaxed it:
I41/amd (origin choice 1); a 14.373, b 14.373, c 9.283, α 90.0, β 90.0, γ 90.0
Cd 16f 0.750 0.609 0.375
Bi 16g 0.844 0.344 0.750
Bi 16h 0.138 0.500 0.094
O 32i 0.198 0.346 0.993
O 16h 0.230 0.500 0.565
O 16g 0.106 0.606 0.250
Cd has 6 O at 2.24–2.38 Å; Bi has 3 or 4 O at 2.07–2.34 Å.

The relaxation of CdBi2O4 on the coarser k-mesh, printed by the script:
step    energy/eV  volume/Å³  force/(eV/Å)  pressure/GPa  cycles
   1  -1341.92202   1005.398        0.1333        -1.641       8
   2  -1342.07623    985.418        0.1303         -1.06      10
   3  -1342.20355    958.851        0.0242         0.012      11

VASP's OSZICAR for CdBi2O4, on the final 3×3×3 k-mesh:
       N       E                     dE             d eps       ncg     rms          rms(c)
DAV:   1    -0.134230312711E+04   -0.13423E+04   -0.10320E+01  5430   0.174E+01    0.445E+00
DAV:   2    -0.134220134266E+04    0.10178E+00   -0.97152E-01  6825   0.467E+00    0.176E+00
DAV:   3    -0.134220088947E+04    0.45319E-03   -0.11893E-01  6480   0.127E+00    0.851E-01
DAV:   4    -0.134220260012E+04   -0.17107E-02   -0.13228E-02  6630   0.816E-01    0.248E-01
DAV:   5    -0.134220276398E+04   -0.16386E-03   -0.25398E-03  6660   0.272E-01    0.100E-01
DAV:   6    -0.134220286964E+04   -0.10566E-03   -0.71207E-04  6735   0.868E-02    0.533E-02
DAV:   7    -0.134220286633E+04    0.33109E-05   -0.47944E-05  3765   0.513E-02
   1 F= -.13422029E+04 E0= -.13422029E+04  d E =-.370346E-87

Cd3Pb2O7, as DFT relaxed it:
Cmc21; a 19.823, b 5.662, c 5.803, α 90.0, β 90.0, γ 90.0
Cd 4a 0.000 0.236 0.701
Cd 8b 0.200 0.251 0.816
Pb 8b 0.397 0.250 0.754
O 8b 0.203 0.882 0.681
O 8b 0.138 0.556 0.052
O 8b 0.073 0.068 0.940
O 4a 0.000 0.616 0.835
Cd has 4 or 5 O at 2.20–2.53 Å; Pb has 6 O at 2.16–2.23 Å.

The relaxation of Cd3Pb2O7 on the coarser k-mesh, printed by the script:
step   energy/eV  volume/Å³  force/(eV/Å)  pressure/GPa  cycles
   1  -449.50023    329.326        0.0824        -1.274       8
   2  -449.52634    325.627        0.0372         0.021      12

VASP's OSZICAR for Cd3Pb2O7, on the final 4×4×3 k-mesh:
       N       E                     dE             d eps       ncg     rms          rms(c)
DAV:   1    -0.449545849240E+03   -0.44955E+03   -0.47328E+00  8000   0.175E+01    0.258E+00
DAV:   2    -0.449554285584E+03   -0.84363E-02   -0.42425E-01  9632   0.554E+00    0.108E+00
DAV:   3    -0.449559288310E+03   -0.50027E-02   -0.53832E-02  9592   0.189E+00    0.546E-01
DAV:   4    -0.449560753817E+03   -0.14655E-02   -0.92141E-03  9720   0.712E-01    0.122E-01
DAV:   5    -0.449561068420E+03   -0.31460E-03   -0.14188E-03 10112   0.217E-01    0.518E-02
DAV:   6    -0.449561096635E+03   -0.28214E-04   -0.14388E-04  9008   0.106E-01    0.270E-02
DAV:   7    -0.449561101911E+03   -0.52766E-05   -0.32970E-05  6472   0.435E-02
   1 F= -.44956110E+03 E0= -.44956069E+03  d E =-.829498E-03

Bi2Pb2O7, as DFT relaxed it:
Fdd2; a 10.897, b 11.053, c 11.012, α 90.0, β 90.0, γ 90.0
Bi 16b 0.360 0.899 0.878
Pb 16b 0.874 0.625 0.126
O 8a 0.750 0.750 0.210
O 8a 0.750 0.750 0.521
O 16b 0.739 0.959 0.989
O 16b 0.537 0.742 0.008
O 8a 0.000 0.500 0.039
Bi has 5 O at 2.23–2.60 Å; Pb has 6 O at 2.14–2.19 Å.

The relaxation of Bi2Pb2O7 on the coarser k-mesh, printed by the script:
step   energy/eV  volume/Å³  force/(eV/Å)  pressure/GPa  cycles
   1  -560.38504    335.159         0.065        -1.043       8
   2  -560.39709    331.606         0.011         0.083      11

VASP's OSZICAR for Bi2Pb2O7, on the final 4×4×4 k-mesh:
       N       E                     dE             d eps       ncg     rms          rms(c)
DAV:   1    -0.560399280818E+03   -0.56040E+03   -0.36422E+00  6248   0.188E+01    0.160E+00
DAV:   2    -0.560408957624E+03   -0.96768E-02   -0.50696E-01  8328   0.498E+00    0.993E-01
DAV:   3    -0.560409803907E+03   -0.84628E-03   -0.40035E-02  8520   0.152E+00    0.428E-01
DAV:   4    -0.560410713503E+03   -0.90960E-03   -0.58413E-03  8416   0.825E-01    0.141E-01
DAV:   5    -0.560410826460E+03   -0.11296E-03   -0.71287E-04  8760   0.252E-01    0.386E-02
DAV:   6    -0.560410845796E+03   -0.19336E-04   -0.14223E-04  7744   0.983E-02    0.216E-02
DAV:   7    -0.560410848676E+03   -0.28801E-05   -0.14580E-05  4624   0.371E-02
   1 F= -.56041085E+03 E0= -.56041085E+03  d E =-.220137E-55

Bi3O4F, as DFT relaxed it:
P2/c; a 9.198, b 5.493, c 5.598, α 90.0, β 98.6, γ 90.0
Bi 4g 0.814 0.718 0.365
Bi 2f 0.500 0.210 0.250
O 4g 0.720 0.573 0.025
O 4g 0.629 0.917 0.449
F 2e 0.000 0.386 0.250
Bi has 3 or 6 O at 2.09–2.64 Å.

The relaxation of Bi3O4F on the coarser k-mesh, printed by the script:
step   energy/eV  volume/Å³  force/(eV/Å)  pressure/GPa  cycles
   1  -423.74928    290.355        0.1338        -0.955       9
   2  -423.78716    284.572        0.1406        -0.524      12
   3  -423.81885    280.871        0.0533        -0.135      11
   4  -423.82329    280.225        0.0379        -0.121      11
   5  -423.82426    279.639        0.0151         0.002      10

VASP's OSZICAR for Bi3O4F, on the final 4×4×3 k-mesh:
       N       E                     dE             d eps       ncg     rms          rms(c)
DAV:   1    -0.423899388254E+03   -0.42390E+03   -0.24988E+00  5792   0.174E+01    0.193E+00
DAV:   2    -0.423825132012E+03    0.74256E-01   -0.36298E-01  7384   0.618E+00    0.824E-01
DAV:   3    -0.423825304983E+03   -0.17297E-03   -0.46182E-02  7368   0.180E+00    0.522E-01
DAV:   4    -0.423825817424E+03   -0.51244E-03   -0.60315E-03  7016   0.825E-01    0.216E-01
DAV:   5    -0.423825978131E+03   -0.16071E-03   -0.11845E-03  7288   0.364E-01    0.524E-02
DAV:   6    -0.423825992511E+03   -0.14380E-04   -0.23121E-04  6936   0.149E-01    0.276E-02
DAV:   7    -0.423825996016E+03   -0.35054E-05   -0.34668E-05  5696   0.662E-02
   1 F= -.42382600E+03 E0= -.42382600E+03  d E =-.462809-142

Bi4O5F2, as DFT relaxed it:
P21; a 12.024, b 5.231, c 12.113, α 90.0, β 98.5, γ 90.0
Bi 2a 0.422 0.759 0.070
Bi 2a 0.735 0.785 0.100
Bi 2a 0.258 0.275 0.239
Bi 2a 0.576 0.299 0.236
Bi 2a 0.899 0.268 0.264
Bi 2a 0.422 0.769 0.403
Bi 2a 0.756 0.767 0.401
Bi 2a 0.066 0.772 0.425
O 2a 0.388 0.322 0.139
O 2a 0.582 0.021 0.082
O 2a 0.583 0.528 0.087
O 2a 0.298 0.886 0.272
O 2a 0.369 0.385 0.382
O 2a 0.751 0.012 0.252
O 2a 0.749 0.514 0.251
O 2a 0.547 0.711 0.299
O 2a 0.916 0.019 0.419
O 2a 0.916 0.514 0.418
F 2a 0.780 0.231 0.045
F 2a 0.961 0.766 0.228
F 2a 0.120 0.246 0.378
F 2a 0.717 0.265 0.459
Bi has 3 to 6 O/F at 2.10–2.57 Å.

The relaxation of Bi4O5F2 on the coarser k-mesh, printed by the script:
step    energy/eV  volume/Å³  force/(eV/Å)  pressure/GPa  cycles
   1  -1135.11221    834.129         0.186        -1.285      12
   2  -1135.22102    817.555        0.1998        -0.765      14
   3  -1135.35299    806.844        0.1729        -0.388      13
   4  -1135.45788    799.929        0.1436        -0.074      14
   5   -1135.5475    794.475        0.1435         0.227      12
   6   -1135.6386    789.761        0.1659         0.478      12
   7   -1135.7172    784.838        0.2414         0.719      12
   8  -1135.78944    780.768        0.3506         0.876      12
   9  -1135.86398     778.33        0.4362         0.879      15
  10  -1135.92055    774.394        0.5956         0.987      12
  11  -1135.99628    775.991        0.5195          0.36      13
  12  -1136.07574    787.059        0.5101         0.009      14
  13  -1136.18546    786.796        0.4208        -0.461      13
  14  -1136.26284    784.758        0.2218        -0.323      15
  15  -1136.31517    782.446        0.5155        -0.549      12
  16  -1136.37318    780.986        0.3196        -0.433      13
  17  -1136.42551    778.318        0.2361        -0.424      13
  18  -1136.45151    772.837        0.3853        -0.066      12
  19    -1136.446    767.968        0.4641         0.463      12
  20  -1136.51014    768.701        0.1558         0.086      13
  21  -1136.54489    766.393        0.4253        -0.173      14
  22  -1136.59673    760.215        0.4349         0.185      12
  23  -1136.66914    754.015        0.4065         0.405      16
  24  -1136.73039    748.651        0.4295         0.553      13
  25  -1136.69102    747.727        0.8277         0.605      14
  26  -1136.77192    746.004        0.3351         0.158      13
  27  -1136.78998    750.892        0.4459        -0.279      13
  28  -1136.83172    749.232         0.274         -0.16      14
  29  -1136.82073    745.161        0.1984         0.365      12
  30  -1136.84908     747.22         0.141        -0.009      12
  31   -1136.8495    746.897        0.1514         0.074      12
  32  -1136.86037    746.866        0.0652         0.066      12
  33  -1136.85924    746.763        0.1924        -0.128      11
  34  -1136.86715    746.522        0.1168        -0.016      14
  35  -1136.86265    746.522        0.1211         -0.04       9
  36  -1136.83889    731.683        0.1605          0.72      16
  37  -1136.91761    744.007         0.176         0.203      16
  38  -1136.87582    741.731        0.4559         0.853      13
  39  -1136.95229    745.422        0.1773         0.416      11
  40  -1136.96477    750.939        0.3004         0.565      15
  41  -1136.97467     748.94         0.267         0.233      15
  42  -1137.00361    753.032        0.2036         0.063      15
  43  -1136.99832     751.86        0.2098         0.245      13
  44  -1137.01239    752.645        0.1086        -0.043      15
  45  -1137.02318    751.306        0.0502         0.167      12
  46  -1137.02539    753.569        0.0472         0.027      13
  47  -1137.02796    753.553        0.0221         0.029      16

VASP's OSZICAR for Bi4O5F2, on the final 5×2×2 k-mesh:
       N       E                     dE             d eps       ncg     rms          rms(c)
DAV:   1    -0.113710076476E+04   -0.11371E+04   -0.62791E+00  7590   0.178E+01    0.252E+00
DAV:   2    -0.113703673857E+04    0.64026E-01   -0.10131E+00 10935   0.588E+00    0.144E+00
DAV:   3    -0.113703175974E+04    0.49788E-02   -0.11024E-01 11355   0.199E+00    0.790E-01
DAV:   4    -0.113703411724E+04   -0.23575E-02   -0.23632E-02 11340   0.100E+00    0.328E-01
DAV:   5    -0.113703449889E+04   -0.38165E-03   -0.36477E-03 10860   0.452E-01    0.857E-02
DAV:   6    -0.113703452398E+04   -0.25084E-04   -0.93402E-04 10425   0.204E-01    0.527E-02
DAV:   7    -0.113703456415E+04   -0.40173E-04   -0.86969E-05  8310   0.822E-02    0.179E-02
DAV:   8    -0.113703457748E+04   -0.13326E-04   -0.42128E-05  6405   0.492E-02    0.651E-03
DAV:   9    -0.113703458934E+04   -0.11868E-04   -0.98950E-06  5025   0.229E-02
   1 F= -.11370346E+04 E0= -.11370346E+04  d E =-.494823E-70

Cd2Bi2O7, as DFT relaxed it:
Fd-3m (origin choice 1); a 10.653, b 10.653, c 10.653, α 90.0, β 90.0, γ 90.0
Cd 16d 0.375 0.875 0.125
Bi 16c 0.875 0.875 0.125
O 48f 0.500 0.207 0.500
O 8b 0.250 0.750 0.250
Cd has 8 O at 2.31–2.60 Å; Bi has 6 O at 2.08 Å.

The relaxation of Cd2Bi2O7 on the coarser k-mesh, printed by the script:
step   energy/eV  volume/Å³  force/(eV/Å)  pressure/GPa  cycles
   1  -414.93994    304.625        0.0209        -1.131       8
   2  -414.94752    302.282        0.0061        -0.074      11

VASP's OSZICAR for Cd2Bi2O7, on the final 6×6×6 k-mesh:
       N       E                     dE             d eps       ncg     rms          rms(c)
DAV:   1    -0.415449353792E+03   -0.41545E+03   -0.71163E+00  5648   0.229E+01    0.571E+00
DAV:   2    -0.415121882511E+03    0.32747E+00   -0.26076E+00  6288   0.103E+01    0.318E+00
DAV:   3    -0.414941165897E+03    0.18072E+00   -0.31733E-01  6120   0.444E+00    0.121E+00
DAV:   4    -0.414965024286E+03   -0.23858E-01   -0.26103E-01  7024   0.200E+00    0.122E+00
DAV:   5    -0.414943452304E+03    0.21572E-01   -0.89879E-02  6240   0.158E+00    0.269E-01
DAV:   6    -0.414941896476E+03    0.15558E-02   -0.75693E-03  6208   0.417E-01    0.116E-01
DAV:   7    -0.414941853415E+03    0.43061E-04   -0.51951E-04  6072   0.135E-01    0.913E-02
DAV:   8    -0.414941860852E+03   -0.74373E-05   -0.24332E-05  3816   0.374E-02    0.817E-02
DAV:   9    -0.414941738197E+03    0.12266E-03   -0.25466E-04  4848   0.886E-02    0.768E-03
DAV:  10    -0.414941741891E+03   -0.36945E-05   -0.48800E-05  4728   0.260E-02
   1 F= -.41494174E+03 E0= -.41493764E+03  d E =-.820040E-02

BiO2, as DFT relaxed it:
C2/c; a 12.369, b 5.154, c 5.559, α 90.0, β 108.4, γ 90.0
Bi 4e 0.000 0.735 0.750
Bi 4c 0.250 0.250 0.000
O 8f 0.093 0.415 0.978
O 8f 0.322 0.435 0.353
Bi has 4 or 6 O at 2.08–2.31 Å.

The relaxation of BiO2 on the coarser k-mesh, printed by the script:
step   energy/eV  volume/Å³  force/(eV/Å)  pressure/GPa  cycles
   1  -291.54591    171.276        0.0569        -1.502       8
   2  -291.55101    167.857        0.0866        -0.209      11
   3  -291.55634    167.356        0.0403          0.77      11
   4  -291.56181    168.517        0.0184        -0.104      13
   5  -291.56206    168.182        0.0051         0.062      11

VASP's OSZICAR for BiO2, on the final 5×5×4 k-mesh:
       N       E                     dE             d eps       ncg     rms          rms(c)
DAV:   1    -0.291596918385E+03   -0.29160E+03   -0.16321E+00  9564   0.175E+01    0.154E+00
DAV:   2    -0.291562116602E+03    0.34802E-01   -0.22403E-01 13252   0.552E+00    0.784E-01
DAV:   3    -0.291562734850E+03   -0.61825E-03   -0.30524E-02 11578   0.143E+00    0.530E-01
DAV:   4    -0.291563279838E+03   -0.54499E-03   -0.35988E-03 11668   0.101E+00    0.177E-01
DAV:   5    -0.291563279805E+03    0.33244E-07   -0.79729E-04 13518   0.409E-01    0.572E-02
DAV:   6    -0.291563285402E+03   -0.55974E-05   -0.12185E-04 11964   0.114E-01    0.328E-02
DAV:   7    -0.291563284569E+03    0.83288E-06   -0.63253E-06  6262   0.291E-02
   1 F= -.29156328E+03 E0= -.29156328E+03  d E =-.767359E-40

Cd4OF6, as DFT relaxed it:
P42/nmc (origin choice 1); a 7.479, b 7.479, c 5.392, α 90.0, β 90.0, γ 90.0
Cd 8g 0.500 0.248 0.197
O 2b 0.500 0.500 0.000
F 4d 0.500 0.000 0.927
F 8f 0.788 0.788 0.000
Cd has 7 O/F at 2.16–2.41 Å.

The relaxation of Cd4OF6 on the coarser k-mesh, printed by the script:
step   energy/eV  volume/Å³  force/(eV/Å)  pressure/GPa  cycles
   1  -253.68578    304.719        0.0258        -1.155       9
   2   -253.6968    301.626        0.0027             0      12

VASP's OSZICAR for Cd4OF6, on the final 4×3×3 k-mesh:
       N       E                     dE             d eps       ncg     rms          rms(c)
DAV:   1    -0.253725069555E+03   -0.25373E+03   -0.38596E+00  3120   0.140E+01    0.279E+00
DAV:   2    -0.253703795347E+03    0.21274E-01   -0.13797E-01  3256   0.198E+00    0.133E+00
DAV:   3    -0.253701125224E+03    0.26701E-02   -0.24722E-02  3284   0.995E-01    0.320E-01
DAV:   4    -0.253700954488E+03    0.17074E-03   -0.15644E-03  3488   0.430E-01    0.144E-01
DAV:   5    -0.253701053443E+03   -0.98955E-04   -0.10484E-03  3376   0.263E-01    0.417E-02
DAV:   6    -0.253701043537E+03    0.99062E-05   -0.11001E-04  2936   0.125E-01    0.145E-02
DAV:   7    -0.253701053806E+03   -0.10269E-04   -0.26210E-05  2304   0.255E-02    0.132E-02
DAV:   8    -0.253701058563E+03   -0.47575E-05   -0.29613E-06  1464   0.148E-02
   1 F= -.25370106E+03 E0= -.25370106E+03  d E =-.653030E-14

Bi7O5F11, as DFT relaxed it:
C2; a 13.476, b 5.473, c 9.139, α 90.0, β 95.6, γ 90.0
Bi 4c 0.929 0.501 0.789
Bi 4c 0.693 0.015 0.640
Bi 2b 0.000 0.104 0.500
Bi 4c 0.625 0.580 0.920
O 2a 0.000 0.295 0.000
O 4c 0.558 0.786 0.725
O 4c 0.892 0.378 0.551
F 2a 0.000 0.799 0.000
F 4c 0.557 0.279 0.718
F 4c 0.677 0.365 0.480
F 4c 0.811 0.452 0.035
F 4c 0.860 0.126 0.808
F 4c 0.744 0.633 0.740
Bi has 4 to 6 O/F at 2.13–2.49 Å.

The relaxation of Bi7O5F11 on the coarser k-mesh, printed by the script:
step   energy/eV  volume/Å³  force/(eV/Å)  pressure/GPa  cycles
   1  -516.43525    343.527        0.0792        -1.427       8
   2  -516.47453      336.7        0.0829         -0.07      11
   3  -516.48024    335.401        0.0112         0.011      11

VASP's OSZICAR for Bi7O5F11, on the final 5×4×3 k-mesh:
       N       E                     dE             d eps       ncg     rms          rms(c)
DAV:   1    -0.516560754694E+03   -0.51656E+03   -0.37820E+00 11231   0.204E+01    0.223E+00
DAV:   2    -0.516482715467E+03    0.78039E-01   -0.59337E-01 14332   0.726E+00    0.108E+00
DAV:   3    -0.516482055796E+03    0.65967E-03   -0.10138E-01 14703   0.233E+00    0.558E-01
DAV:   4    -0.516482619890E+03   -0.56409E-03   -0.16548E-02 13588   0.159E+00    0.248E-01
DAV:   5    -0.516482496828E+03    0.12306E-03   -0.17242E-03 13564   0.413E-01    0.377E-02
DAV:   6    -0.516482550841E+03   -0.54013E-04   -0.47924E-04 15228   0.170E-01    0.291E-02
DAV:   7    -0.516482563449E+03   -0.12608E-04   -0.57248E-05  9004   0.726E-02    0.149E-02
DAV:   8    -0.516482562074E+03    0.13745E-05   -0.56317E-06  5580   0.307E-02
   1 F= -.51648256E+03 E0= -.51648256E+03  d E =-.194406E-69
